# A search for the first reaction for S1: LuGa2W3

Its self-consistent runs, the preliminary ones and those for corrections included. Energies and band edges depend on the cutoff and k-points, and different programs and functionals share no zero
| Program | Functional | Cutoff (eV) | Cell | Å³/atom | k-points | Energy (eV) | Pressure (GPa) | Largest force (eV/Å) |
| --- | --- | --- | --- | --- | --- | --- | --- | --- |
| VASP | r2scan+rvv10 (spin) | 500 | Lu2Ga4 | 18.688 | 12 | −122.42933 |  | 0.1951 |
| VASP | r2scan+rvv10 | 600 | Lu2Ga4 | 18.732 | 20 | −122.44531 | −0.055 | 0.0190 |
| VASP | r2scan+rvv10 (spin) | 500 | Lu2Ga4 | 18.732 | 51 | −122.48053 |  | 0.0855 |
| VASP | r2scan+rvv10 | 500 | Lu2Ga4 | 18.732 | 51 | −122.48053 |  | 0.0854 |
| VASP | r2scan+rvv10 | 600 | Lu2Ga4 | 18.732 | 89 | −122.47660 | 0.104 | 0.0755 |
| VASP | r2scan+rvv10 (spin) | 500 | Al10O16 | 9.125 | 8 | −240.58110 |  | 0.3450 |
| VASP | r2scan+rvv10 (spin) | 600 | Al10O16 | 9.067 | 8 | −240.60409 | 0.070 | 0.0062 |
| VASP | r2scan+rvv10 | 500 | Al10O16 | 9.067 | 10 | −240.20854 |  | 0.4591 |
| VASP | r2scan+rvv10 (spin) | 500 | Al10O16 | 9.067 | 10 | −240.61187 |  | 0.0062 |
| VASP | r2scan+rvv10 (spin) | 500 | Al10O16 | 9.067 | 10 | −240.59540 |  | 0.0713 |
| VASP | r2scan+rvv10 (spin) | 500 | Al10O16 | 9.067 | 18 | −240.59589 |  | 0.0716 |
| VASP | r2scan+rvv10 (spin) | 600 | Al10O16 | 9.067 | 24 | −240.60616 | 0.078 | 0.0064 |
| VASP | r2scan+rvv10 (spin) | 500 | Al4O6 | 8.514 | 13 | −95.09788 |  | 0.0294 |
| VASP | r2scan+rvv10 | 600 | Al4O6 | 8.441 | 10 | −95.10422 | 0.030 | 0.0027 |
| VASP | r2scan+rvv10 | 600 | Al4O6 | 8.441 | 32 | −95.10554 | 0.064 | 0.0028 |
| VASP | r2scan+rvv10 (spin) | 500 | Al4O6 | 9.364 | 20 | −94.79500 |  | 0.0631 |
| VASP | r2scan+rvv10 | 600 | Al4O6 | 9.300 | 13 | −94.79479 | 0.026 | 0.0050 |
| VASP | r2scan+rvv10 | 600 | Al4O6 | 9.300 | 69 | −94.79680 | 0.010 | 0.0049 |
| VASP | r2scan+rvv10 (spin) | 500 | Al16O24 | 8.998 | 8 | −379.15759 |  | 0.0680 |
| VASP | r2scan+rvv10 | 600 | Al16O24 | 8.921 | 6 | −379.18509 | −0.019 | 0.0153 |
| VASP | r2scan+rvv10 | 600 | Al16O24 | 8.921 | 18 | −379.18873 | 0.033 | 0.0154 |
| VASP | r2scan+rvv10 (spin) | 500 | Al2W6 | 15.473 | 8 | −332.73459 |  | 0.0000 |
| VASP | r2scan+rvv10 | 600 | Al2W6 | 15.248 | 8 | −332.81054 | 0.106 | 0.0000 |
| VASP | r2scan+rvv10 (spin) | 500 | Al2W6 | 15.248 | 19 | −332.74365 |  | 0.0000 |
| VASP | r2scan+rvv10 | 500 | Al2W6 | 15.248 | 19 | −332.74365 |  | 0.0000 |
| VASP | r2scan+rvv10 | 600 | Al2W6 | 15.248 | 28 | −332.79920 | 0.133 | 0.0000 |
| VASP | r2scan+rvv10 (spin) | 500 | Lu1Ga3 | 17.895 | 8 | −72.29747 |  | 0.0000 |
| VASP | r2scan+rvv10 | 600 | Lu1Ga3 | 17.903 | 10 | −72.23494 | 0.005 | 0.0000 |
| VASP | r2scan+rvv10 | 600 | Lu1Ga3 | 17.903 | 70 | −72.35551 | −0.109 | 0.0000 |
| VASP | r2scan+rvv10 (spin) | 500 | Lu12Al20O48 | 10.487 | 3 | −1147.41000 |  | 0.1043 |
| VASP | r2scan+rvv10 | 600 | Lu12Al20O48 | 10.477 | 3 | −1147.39848 | 0.116 | 0.0009 |
| VASP | r2scan+rvv10 | 600 | Lu12Al20O48 | 10.477 | 4 | −1147.39944 | 0.082 | 0.0012 |
| VASP | r2scan+rvv10 (spin) | 500 | Mg4O8 | 9.434 | 8 | −85.56784 |  | 0.1088 |
| VASP | r2scan+rvv10 | 600 | Mg4O8 | 9.289 | 6 | −85.58660 | 0.085 | 0.0065 |
| VASP | r2scan+rvv10 | 600 | Mg4O8 | 9.289 | 22 | −85.58614 | 0.089 | 0.0067 |
| VASP | r2scan+rvv10 (spin) | 500 | Mg1O1 | 9.263 | 16 | −15.89598 |  | 0.0000 |
| VASP | r2scan+rvv10 | 600 | Mg1O1 | 9.173 | 16 | −15.89379 | 0.041 | 0.0000 |
| VASP | r2scan+rvv10 | 600 | Mg1O1 | 9.173 | 47 | −15.89402 | 0.042 | 0.0000 |
| VASP | r2scan+rvv10 (spin) | 500 | Mg12O12 | 9.341 | 7 | −189.66485 |  | 0.0317 |
| VASP | r2scan+rvv10 | 600 | Mg12O12 | 9.227 | 6 | −189.64492 | 0.024 | 0.0032 |
| VASP | r2scan+rvv10 | 600 | Mg12O12 | 9.227 | 14 | −189.64770 | 0.016 | 0.0028 |
| VASP | r2scan+rvv10 (spin) | 500 | Mg8O8 | 9.372 | 8 | −126.07959 |  | 0.0653 |
| VASP | r2scan+rvv10 | 600 | Mg8O8 | 9.251 | 8 | −126.07333 | 0.035 | 0.0068 |
| VASP | r2scan+rvv10 | 600 | Mg8O8 | 9.251 | 21 | −126.07379 | 0.041 | 0.0067 |
| VASP | r2scan+rvv10 (spin) | 500 | Mg8Ga8 | 18.866 | 8 | −122.60039 |  | 0.0580 |
| VASP | r2scan+rvv10 | 600 | Mg8Ga8 | 18.728 | 8 | −122.63163 | −0.047 | 0.0025 |
| VASP | r2scan+rvv10 | 600 | Mg8Ga8 | 18.728 | 28 | −122.73384 | 0.066 | 0.0998 |
| VASP | r2scan+rvv10 (spin) | 500 | Lu16O24 | 13.857 | 3 | −891.04934 |  | 0.0660 |
| VASP | r2scan+rvv10 | 600 | Lu16O24 | 13.928 | 3 | −891.07585 | −0.077 | 0.0140 |
| VASP | r2scan+rvv10 | 600 | Lu16O24 | 13.928 | 7 | −891.07744 | 4.434 | 0.0202 |
| VASP | r2scan+rvv10 | 600 | Lu16O24 | 13.924 | 7 | −891.07707 | 0.029 | 0.0020 |
| VASP | r2scan+rvv10 (spin) | 500 | Mg2Ga4 | 18.220 | 10 | −52.80626 |  | 0.0633 |
| VASP | r2scan+rvv10 | 600 | Mg2Ga4 | 18.037 | 15 | −52.77210 | 0.074 | 0.0231 |
| VASP | r2scan+rvv10 | 600 | Mg2Ga4 | 18.037 | 48 | −52.89602 | 0.262 | 0.0700 |
| VASP | r2scan+rvv10 (spin) | 500 | Mg2Ga2 | 19.674 | 18 | −30.70424 |  | 0.1771 |
| VASP | r2scan+rvv10 | 600 | Mg2Ga2 | 19.250 | 27 | −30.78424 | 0.027 | 0.0023 |
| VASP | r2scan+rvv10 | 600 | Mg2Ga2 | 19.250 | 240 | −30.69894 | 0.299 | 0.0075 |
